# Excerpts of the magnetic runs: Ca9Ge4Kr5O27 (part 1 of 3)

These runs are our DFT code's, and start from VASP's structure. Unless another functional is named they are based on r²SCAN, with a Hubbard U where the polymorph has one.

The nominal charges in Ca9Ge4Kr5O27 are Ca +2, Ge +4, Kr +4 and O -2.

Starting structure, polymorph F1 (state F1-1), as r²SCAN+rVV10 relaxed it
atoms  volume (Å³ an atom)
45     17.999

The state that goes on, after relaxation of the cell and atoms in r²SCAN+D4, polymorph F1
state    atoms  volume (Å³ an atom)  space group  E (eV)        gap (eV)  moments (μB)
start 1  45     18.431               P1           -64084.39739  0.55      O |m| 0.00 to 0.58

The primitive cell to which the supercells and wavevectors below refer, and its spins, polymorph F1
a =   5.7836  -0.0008   0.0181  (Å; length 5.784)
b =  -0.1877   8.2980  -0.0434  (Å; length 8.300)
c =   3.0328  -1.0584  17.2968  (Å; length 17.593)
element  fractional position   moment (μB)
O        0.6218 0.9809 0.9713  +0.31
O        0.8880 0.5534 0.5910  +0.53
O        0.3143 0.2629 0.5737  +0.35
O        0.6521 0.3497 0.9346  +0.57
O        0.3312 0.9190 0.6621  +0.56

Collinear spin orders in r²SCAN, polymorph F1, with each oxygen molecule as one spin at its centre: the lowest 14 of 38, each against parallel spins in its own supercell (rows of the matrix on the primitive cell)
supercell    spins       above parallel (meV a primitive cell)  gap (eV)
100/011/002  uuuddddduu  -5.842                                 0.54
100/020/001  uuuddddduu  -5.840                                 0.54
100/020/001  uddduduuud  -5.839                                 0.54
100/011/002  uuuududduu  -5.803                                 0.54
100/011/002  udduuduudd  -5.356                                 0.55
101/010/002  uddudduudu  -4.938                                 0.57
200/010/001  uuuuuddddd  -4.937                                 0.57
101/010/002  uuuuuddddd  -4.935                                 0.57
101/010/002  uuuuuuddud  -4.897                                 0.56
100/010/001  udduu       -3.135                                 0.53
100/010/001  udddu       -2.711                                 0.53
100/010/001  uuudd       -2.690                                 0.53
110/020/001  uddddduuuu  -2.269                                 0.55
110/020/001  uuududddud  -2.210                                 0.55

The order that is called the lowest from here on, polymorph F1
uuuddddduu in 100/011/002

Heisenberg fit, E = −Σ J s·s′ over pairs of unit spins within 11.0 Å, polymorph F1: 38 orders, rms energy 14.704 meV, rms miss of an order that is left out 1.423 meV
pair  distance (Å)  pairs a cell  J (meV)         error (meV)
O–O   3.39–3.39     1             10.885          0.238
O–O   3.63–3.64     1             -3.157          0.242
O–O   3.92–4.05     3             0.507           0.117
O–O   4.13–4.13     1             0.520           0.241
O–O   4.79–4.81     2             0.072           0.147
O–O   5.78–5.92     6             0.038           0.048
O–O   6.29–6.49     4             -0.009          0.100
O–O   6.50–6.66     4             -0.017          0.097
O–O   6.74–6.87     4             -0.071          0.101
O–O   6.98–7.06     4             0.095           0.078
O–O   7.19–7.19     1             not determined
O–O   7.40–7.44     2             not determined
O–O   7.63–7.63     1             not determined
O–O   8.01–8.16     3             not determined
O–O   8.30–8.47     7             not determined
O–O   8.53–8.65     2             not determined
O–O   8.83–8.83     2             not determined
O–O   9.13–9.24     5             not determined
O–O   9.46–9.46     1             not determined
O–O   9.89–10.01    7             not determined
O–O   10.14–10.28   9             not determined
O–O   10.35–10.55   9             not determined
O–O   10.57–10.76   8             not determined
O–O   10.82–11.00   4             not determined




Classical Monte Carlo on the fitted couplings, without anisotropy, polymorph F1. Those that aren't determined keep the damped fit's own values. The order parameter m is the root of the spins' share in their strongest wavevector, and the other columns are the largest cell's. χ is from the net moment's mean square with nothing subtracted, so in a cell with a net moment it grows with the cell
T (K)  m, 320 spins  m, 1600 spins  m, 2800 spins  C (k_B a spin)  χ (μB/T a spin)  net moment / saturation  wavevector
1.2    0.452         0.418          0.397          1.05            0.313            0.024                    0 0.5 0.5
1.59   0.362         0.236          0.185          0.94            0.251            0.024                    0 0.5 0
2      0.344         0.209          0.165          0.81            0.159            0.022                    0 0.5 0.25
2.62   0.307         0.173          0.137          0.81            0.0929           0.019                    0.071 0.4 0
3.47   0.292         0.153          0.120          0.70            0.0612           0.018                    0.071 0.4 0.5

Peaks in that Monte Carlo, polymorph F1
spins  peak of m's variance (K)  maximum of smoothed C (K)  its height (k_B a spin)
320    1.5                       1.2                        1.26
1600   1.37                      1.2                        1.09
2800   1.45                      1.2 (the coldest run)      1.05
peak of m's variance for 8 sets of couplings drawn from the fit's errors, each cooled through half as many temperatures, 320 spins (K): 2.4, 3.27, 2.58, 3.95, 2.11, 1.63, 2.45, 3.15
their standard deviation (K): 0.73
m at the lowest temperature (1.2 K), from the smallest cell to the largest: 0.452, 0.418, 0.397
the largest cell's strongest wavevector at the 3 temperatures below the peak: 0 0.5 0.5 at 2; 0 0.5 0.25 at 1
its highest m there: 0.397, too low to establish an order with one wavevector

The lowest order after its own relaxation in r²SCAN+D4, polymorph F1. A supercell has its own k-mesh, so this energy doesn't compare with the primitive cell's
state         atoms  volume (Å³ an atom)  space group  E (eV)         gap (eV)  moments (μB)
lowest order  90     18.425               P1           -128168.81012  0.549     O |m| 0.00 to 0.58



Our DFT code, the lowest of the runs with spin–orbit coupling, polymorph F1. Fully relativistic potentials give this energy a zero of its own
Magnetization: |M| = 0.0000 μB,  M = (+0.0000, -0.0000, -0.0000) μB
E sigma→0 (E₀):  -128120.907475 eV

Our DFT code, high-frequency dielectric response in HSE06, polymorph F1
The run left the spins that it started with, so it sets no share of exact exchange, and the final method is HSE06+D4.

On the structure relaxed in HSE06+D4, polymorph F1 (90 atoms, P1, 18.811 Å³ an atom). The gaps are between the points of a coarse k-mesh, and so are upper limits
method and order          E (eV)         gap (eV)  net moment (μB)  moments (μB)
HSE06+D4, lowest order    -127884.6108   2.029     0.0              O |m| 0.00 to 0.57
HSE06+D4, parallel spins  -127884.60406  2.044     4.0              O |m| 0.00 to 0.57
runs in which some moments turned over or changed size, to under a third, and which so ended in another state than they started in: the second row

The lowest order's own cell after that relaxation, and its moments over 0.3 μB, polymorph F1
a =  -5.7809   0.0070  -0.0368  (Å; length 5.781)
b =  -0.3935  16.5532   0.0379  (Å; length 16.558)
c =   2.8901  -7.3581 -17.6926  (Å; length 19.378)
element  fractional position   moment (μB)
O        0.4073 0.0057 0.0237  +0.31
O        0.5115 0.9856 0.4089  +0.53
O        0.1235 0.8448 0.4327  +0.33
O        0.4239 0.7097 0.0694  -0.56
O        0.4355 0.7476 0.1360  -0.56
O        0.9945 0.1228 0.3396  -0.55
O        0.1775 0.0987 0.3599  -0.56
O        0.9606 0.9038 0.4432  +0.30
O        0.6568 0.0374 0.4129  +0.57
O        0.4073 0.5057 0.0237  -0.31
O        0.5115 0.4856 0.4089  -0.53
O        0.1235 0.3448 0.4327  -0.33
O        0.4239 0.2097 0.0694  +0.56
O        0.4355 0.2476 0.1360  +0.56
O        0.9945 0.6228 0.3396  +0.55
O        0.1775 0.5987 0.3599  +0.56
O        0.9606 0.4038 0.4432  -0.30
O        0.6568 0.5374 0.4129  -0.57

Starting structure, polymorph S3, as r²SCAN+rVV10 relaxed it
atoms  volume (Å³ an atom)
45     18.212

The state that goes on, after relaxation of the cell and atoms in r²SCAN+D4, polymorph S3
state    atoms  volume (Å³ an atom)  space group  E (eV)        gap (eV)  moments (μB)
start 1  45     18.748               P1           -64084.41605  0.589     O |m| 0.00 to 0.58

The primitive cell to which the supercells and wavevectors below refer, and its spins, polymorph S3
a =   5.7768  -0.0073  -0.0863  (Å; length 5.777)
b =  -0.2103   8.3033   0.0631  (Å; length 8.306)
c =   2.9061  -3.5149  17.5205  (Å; length 18.104)
element  fractional position   moment (μB)
O        0.1959 0.8731 0.9882  +0.31
O        0.3153 0.2016 0.6568  +0.50
O        0.8364 0.4225 0.7655  +0.57
O        0.1206 0.4483 0.5788  +0.40
O        0.5363 0.6347 0.5956  +0.53


The order that is called the lowest from here on, polymorph S3
uuuuuddddd in 100/011/002
It lies 0.009 meV a primitive cell above uddddduuuu in 100/020/001, and is taken because a near-tie goes to the earlier supercell in a fixed list, and to parallel spins.

Heisenberg fit, E = −Σ J s·s′ over pairs of unit spins within 11.25 Å, polymorph S3: 36 orders, rms energy 88.144 meV, rms miss of an order that is left out 49.019 meV
pair  distance (Å)  pairs a cell  J (meV)         error (meV)
O–O   2.78–2.78     1             37.246          8.693
O–O   3.14–3.14     1             -0.997          8.612
O–O   3.41–3.56     2             1.662           5.968
O–O   3.73–3.89     2             11.207          6.065
O–O   4.12–4.14     2             0.919           5.609
O–O   4.39–4.39     1             4.265           6.991
O–O   4.80–4.92     2             -0.315          4.370
O–O   5.53–5.72     3             not determined
O–O   5.78–5.78     5             0.283           1.566
O–O   6.46–6.46     1             not determined
O–O   6.68–6.69     2             not determined
O–O   6.94–7.09     3             not determined
O–O   7.22–7.39     4             not determined
O–O   7.58–7.73     4             not determined
O–O   7.88–8.08     3             not determined
O–O   8.13–8.31     8             not determined
O–O   8.53–8.69     3             not determined
O–O   8.84–9.01     4             not determined
O–O   9.05–9.15     3             not determined
O–O   9.46–9.64     4             not determined
O–O   9.67–9.82     4             not determined
O–O   9.94–10.13    9             not determined
O–O   10.22–10.41   10            not determined
O–O   10.46–10.63   3             not determined
O–O   10.70–10.85   4             not determined
O–O   10.93–11.09   3             not determined
O–O   11.15–11.24   3             not determined
a spin had nearly vanished in some of the runs that this fit was given, which can distort the couplings




No Monte Carlo for polymorph S3, as the fit doesn't determine the couplings: it misses an order that is left out by over two fifths of the rms energy
range of the orders' energies, a spin, over k_B (K): 757
a spin had nearly vanished in some of the runs, so this range can include the cost of losing it, and not only that of turning spins

The lowest order after its own relaxation in r²SCAN+D4, polymorph S3. A supercell has its own k-mesh, so this energy doesn't compare with the primitive cell's
state         atoms  volume (Å³ an atom)  space group  E (eV)        gap (eV)  moments (μB)
lowest order  90     18.748               P1           -128168.8328  0.593     O |m| 0.00 to 0.58



Our DFT code, the lowest of the runs with spin–orbit coupling, polymorph S3. Fully relativistic potentials give this energy a zero of its own
Magnetization: |M| = 0.0000 μB,  M = (+0.0000, -0.0000, +0.0000) μB
E sigma→0 (E₀):  -128120.995557 eV

Our DFT code, high-frequency dielectric tensor by linear response in HSE06, polymorph S3, and the hybrid's share of exact exchange
  2.597   -0.051    0.072
 -0.051    2.445   -0.062
  0.072   -0.062    2.229
3 / trace = 3 / 7.272 = 0.413
Our DFT code warned that the k-mesh looks too coarse for this response.

On the structure relaxed in r2SCAN+EpsX+D4, polymorph S3 (90 atoms, P1, 18.742 Å³ an atom). The gaps are between the points of a coarse k-mesh, and so are upper limits
method and order                E (eV)         gap (eV)  net moment (μB)  moments (μB)
r2SCAN+EpsX+D4, lowest order    -128110.52922  5.042     0.0              O |m| 0.00 to 0.60
r2SCAN+EpsX+D4, parallel spins  -128110.52921  5.038     16.0             O |m| 0.00 to 0.60
HSE06+D4, lowest order          -127883.92111  2.026     -4.0             O |m| 0.00 to 0.57
runs in which some moments turned over or changed size, to under a third, and which so ended in another state than they started in: the third row

The lowest order's own cell after that relaxation, and its moments over 0.3 μB, polymorph S3
a =  -5.7403   0.0049  -0.0040  (Å; length 5.740)
b =  -0.4094  16.4657   0.1273  (Å; length 16.471)
c =  -2.9602  -4.7551 -17.8854  (Å; length 18.742)
element  fractional position   moment (μB)
O        0.7818 0.9414 0.0076  +0.35
O        0.6012 0.7842 0.3560  +0.54
O        0.1248 0.8273 0.2382  +0.56
O        0.9114 0.9283 0.4339  +0.31
O        0.0864 0.8723 0.4230  +0.34
O        0.4744 0.0226 0.4040  +0.54
O        0.6168 0.0726 0.4100  +0.60
O        0.5818 0.8288 0.3173  +0.60
O        0.1587 0.8988 0.2593  +0.58
O        0.7818 0.4414 0.0076  -0.35
O        0.6012 0.2843 0.3560  -0.54
O        0.1248 0.3274 0.2383  -0.56
O        0.9114 0.4283 0.4339  -0.31
O        0.0864 0.3723 0.4230  -0.34
O        0.4744 0.5226 0.4040  -0.54
O        0.6169 0.5726 0.4100  -0.60
O        0.5819 0.3288 0.3173  -0.60
O        0.1587 0.3989 0.2594  -0.58

Starting structure, polymorph S48, as r²SCAN+rVV10 relaxed it
atoms  volume (Å³ an atom)
45     19.131

The state that goes on, after relaxation of the cell and atoms in r²SCAN+D4, polymorph S48
state    atoms  volume (Å³ an atom)  space group  E (eV)        gap (eV)  moments (μB)
start 1  45     19.719               P1           -64084.26535  0.517     O |m| 0.00 to 0.57

The primitive cell to which the supercells and wavevectors below refer, and its spins, polymorph S48
a =   5.7724  -0.0015   0.0104  (Å; length 5.772)
b =  -0.2018   8.2772  -0.0694  (Å; length 8.280)
c =  -2.7304  -4.2203  18.6027  (Å; length 19.270)
element  fractional position   moment (μB)
O        0.2438 0.9053 0.9908  +0.31
O        0.7513 0.1743 0.6334  +0.56
O        0.7773 0.5084 0.8644  +0.57
O        0.1290 0.3862 0.6086  +0.54
O        0.7052 0.5305 0.5480  +0.34


The order that is called the lowest from here on, polymorph S48
ududd in 100/010/001

Heisenberg fit, E = −Σ J s·s′ over pairs of unit spins within 11.25 Å, polymorph S48: 36 orders, rms energy 64.044 meV, rms miss of an order that is left out 60.332 meV
pair  distance (Å)  pairs a cell  J (meV)         error (meV)
O–O   3.31–3.50     2             not determined
O–O   3.51–3.52     2             not determined
O–O   3.78–3.78     1             not determined
O–O   3.99–3.99     1             not determined
O–O   4.68–4.74     3             not determined
O–O   5.22–5.22     1             not determined
O–O   5.43–5.44     2             not determined
O–O   5.77–5.77     5             not determined
O–O   6.70–6.88     5             not determined
O–O   7.00–7.17     4             not determined
O–O   7.52–7.52     1             not determined
O–O   7.81–7.98     3             not determined
O–O   8.02–8.22     4             not determined
O–O   8.28–8.46     7             not determined
O–O   8.64–8.77     5             not determined
O–O   8.87–8.98     3             not determined
O–O   9.09–9.18     5             not determined
O–O   9.38–9.50     5             not determined
O–O   9.72–9.91     3             not determined
O–O   9.93–10.03    7             not determined
O–O   10.21–10.22   6             not determined
O–O   10.55–10.73   7             not determined
O–O   10.79–10.97   3             not determined
O–O   10.99–11.03   2             not determined
O–O   11.25–11.25   1             not determined
a spin had nearly vanished in some of the runs that this fit was given, which can distort the couplings

Our DFT code, HSE06, polymorph S48, the lowest order, run in supercell 100/011/002
Crystal: 90 atoms, lattice volume = 1774.746 Å³
Magnetization: -4.0000 μB (346.0000 up, 350.0000 down)
Absolute magnetization: 16.7514 μB (∫|ρ↑−ρ↓|, with the PAW one-centre terms)
E sigma→0 (E₀):  -127873.130533 eV

Our DFT code, HSE06, polymorph S48, a rival (uuduuddudd in 100/011/002), run in supercell 100/011/002
Crystal: 90 atoms, lattice volume = 1774.746 Å³
Magnetization: 0.0000 μB (348.0000 up, 348.0000 down)
Absolute magnetization: 16.7481 μB (∫|ρ↑−ρ↓|, with the PAW one-centre terms)
E sigma→0 (E₀):  -127873.130522 eV

That rival above the lowest order, polymorph S48. It is the closest among the orders that fit one supercell with the lowest, kept their moments before the hybrid and differ from it in the fitted pairs' alignments. The hybrid's difference is rounded to a hundredth of a meV
functional  meV a primitive cell
r²SCAN      0.209
HSE06       0.010
other orders that lie below that rival in r²SCAN and weren't run in HSE06: 1, the nearest within 0.208 meV of the lowest

No Monte Carlo for polymorph S48, as the fit doesn't determine the couplings: it misses an order that is left out by over two fifths of the rms energy
range of the orders' energies, a spin, over k_B (K): 586
a spin had nearly vanished in some of the runs, so this range can include the cost of losing it, and not only that of turning spins

The lowest order after its own relaxation in r²SCAN+D4, polymorph S48
state         atoms  volume (Å³ an atom)  space group  E (eV)        gap (eV)  moments (μB)
lowest order  45     19.719               P1           -64084.26571  0.516     O |m| 0.00 to 0.57



Our DFT code, the lowest of the runs with spin–orbit coupling, polymorph S48. Fully relativistic potentials give this energy a zero of its own
Magnetization: |M| = 1.9997 μB,  M = (+0.0000, -1.9997, -0.0000) μB
E sigma→0 (E₀):  -64060.419092 eV

Our DFT code, high-frequency dielectric response in HSE06, polymorph S48
The run left the spins that it started with, so it sets no share of exact exchange, and the final method is HSE06+D4.

On the structure relaxed in HSE06+D4, polymorph S48 (45 atoms, P1, 20.133 Å³ an atom). The gaps are between the points of a coarse k-mesh, and so are upper limits
method and order          E (eV)        gap (eV)  net moment (μB)  moments (μB)
HSE06+D4, lowest order    -63942.18071  2.025     2.0              O |m| 0.00 to 0.57
HSE06+D4, parallel spins  -63942.18979  2.025     2.0              O |m| 0.00 to 0.57
runs in which some moments turned over or changed size, to under a third, and which so ended in another state than they started in: that relaxation; the first row; the second row

The lowest order's own cell after that relaxation, and its moments over 0.3 μB, polymorph S48. Some moments turned over or were lost in that relaxation, so this is no longer the lowest order
a =   5.7686   0.0008  -0.0077  (Å; length 5.769)
b =  -0.1980   8.2605  -0.1474  (Å; length 8.264)
c =  -2.7894  -4.3857  19.0950  (Å; length 19.790)
element  fractional position   moment (μB)
O        0.2421 0.8955 0.9959  +0.31
O        0.7296 0.1776 0.6423  -0.55
O        0.7687 0.5561 0.8841  -0.56
O        0.1347 0.3572 0.6155  +0.54
O        0.1299 0.4551 0.6699  +0.57
O        0.5313 0.4296 0.5512  -0.32
O        0.5412 0.1188 0.6441  -0.56
O        0.7158 0.4393 0.8354  -0.55

Our DFT code, HSE06+D4, polymorph S48: the lowest order once more, with slower mixing and whole bands filled, since none of the final hybrid runs ended in it. It is on the structure that r²SCAN+D4 relaxed, at 500 eV and on a 2×2×1 k-mesh
Crystal: 45 atoms, lattice volume = 887.373 Å³
Magnetization: -2.0000 μB (173.0000 up, 175.0000 down)
Absolute magnetization: 8.3756 μB (∫|ρ↑−ρ↓|, with the PAW one-centre terms)
E sigma→0 (E₀):  -63942.046510 eV
gap on that mesh (eV): 1.709
element  moment in r²SCAN (μB)  in HSE06 (μB)
O        +0.31                  +0.32
O        -0.56                  -0.56
O        +0.57                  +0.57
O        -0.54                  -0.55
O        -0.57                  -0.58
O        -0.34                  -0.32
O        -0.36                  -0.33
O        -0.57                  -0.57
O        +0.57                  +0.57

Starting structure, polymorph S53, as r²SCAN+rVV10 relaxed it
atoms  volume (Å³ an atom)
45     19.609

The state that goes on, after relaxation of the cell and atoms in r²SCAN+D4, polymorph S53
state    atoms  volume (Å³ an atom)  space group  E (eV)        gap (eV)  moments (μB)
start 1  45     20.15                P1           -64084.21026  0.52      O |m| 0.00 to 0.58

The primitive cell to which the supercells and wavevectors below refer, and its spins, polymorph S53
a =   5.7796   0.0009   0.0127  (Å; length 5.780)
b =  -0.1983   8.2707  -0.0580  (Å; length 8.273)
c =  -2.6364  -4.2505  18.9931  (Å; length 19.641)
element  fractional position   moment (μB)
O        0.2640 0.9174 0.9973  -0.30
O        0.7262 0.1399 0.6301  +0.57
O        0.7594 0.5757 0.9182  +0.57
O        0.1218 0.3564 0.6035  +0.55
O        0.7018 0.5207 0.5376  -0.30


The order that is called the lowest from here on, polymorph S53
uddddduuuu in 100/011/002

Heisenberg fit, E = −Σ J s·s′ over pairs of unit spins within 11.25 Å, polymorph S53: 21 orders, rms energy 74.529 meV, rms miss of an order that is left out 74.790 meV
pair  distance (Å)  pairs a cell  J (meV)         error (meV)
O–O   3.31–3.45     2             not determined
O–O   3.63–3.69     3             not determined
O–O   4.18–4.18     1             not determined
O–O   4.47–4.47     1             not determined
O–O   5.10–5.10     1             not determined
O–O   5.54–5.72     3             not determined
O–O   5.78–5.78     5             not determined
O–O   6.68–6.85     4             not determined
O–O   6.89–6.98     3             not determined
O–O   7.46–7.65     2             not determined
O–O   7.77–7.87     4             not determined
O–O   8.17–8.27     7             not determined
O–O   8.42–8.55     3             not determined
O–O   8.67–8.78     4             not determined
O–O   8.94–9.11     4             not determined
O–O   9.25–9.34     3             not determined
O–O   9.45–9.53     3             not determined
O–O   9.66–9.85     4             not determined
O–O   9.86–10.02    11            not determined
O–O   10.17–10.20   6             not determined
O–O   10.50–10.70   4             not determined
O–O   10.73–10.85   3             not determined
O–O   10.94–11.13   4             not determined
O–O   11.17–11.17   1             not determined
a spin had nearly vanished in some of the runs that this fit was given, which can distort the couplings




No Monte Carlo for polymorph S53, as the fit doesn't determine the couplings: it misses an order that is left out by over two fifths of the rms energy
range of the orders' energies, a spin, over k_B (K): 645
a spin had nearly vanished in some of the runs, so this range can include the cost of losing it, and not only that of turning spins

The lowest order after its own relaxation in r²SCAN+D4, polymorph S53. A supercell has its own k-mesh, so this energy doesn't compare with the primitive cell's
state         atoms  volume (Å³ an atom)  space group  E (eV)         gap (eV)  moments (μB)
lowest order  90     20.107               P1           -128168.48113  0.483     O |m| 0.00 to 0.57



Our DFT code, the lowest of the runs with spin–orbit coupling, polymorph S53. Fully relativistic potentials give this energy a zero of its own
Magnetization: |M| = 0.0000 μB,  M = (+0.0000, -0.0000, +0.0000) μB
E sigma→0 (E₀):  -128120.813755 eV

Our DFT code, high-frequency dielectric response in HSE06, polymorph S53
The run left the spins that it started with, so it sets no share of exact exchange, and the final method is HSE06+D4.

On the structure relaxed in HSE06+D4, polymorph S53 (90 atoms, P1, 19.146 Å³ an atom). The gaps are between the points of a coarse k-mesh, and so are upper limits
method and order          E (eV)         gap (eV)  net moment (μB)  moments (μB)
HSE06+D4, lowest order    -127884.57516  1.98      6.0              O |m| 0.00 to 0.57
HSE06+D4, parallel spins  -127884.14404  1.593     4.0              O |m| 0.00 to 0.57
runs in which some moments turned over or changed size, to under a third, and which so ended in another state than they started in: that relaxation; the first row; the second row
runs in which an O₂ molecule lost its spin, a fault of convergence that leaves the energy too high and can make the gap far too small: the second row

The lowest order's own cell after that relaxation, and its moments over 0.3 μB, polymorph S53. Some moments turned over or were lost in that relaxation, so this is no longer the lowest order
a =  -5.7725  -0.0001  -0.0292  (Å; length 5.773)
b =  -0.4006  16.4073  -2.0525  (Å; length 16.540)
c =   2.7923  -1.6792 -17.9696  (Å; length 18.263)
element  fractional position   moment (μB)
O        0.7433 0.8841 0.0235  +0.31
O        0.3166 0.8334 0.3573  -0.56
O        0.2243 0.6939 0.0006  -0.54
O        0.8966 0.9482 0.3701  +0.53
O        0.8892 0.9905 0.3160  +0.57
O        0.4651 0.0099 0.4414  +0.33
O        0.4183 0.8677 0.3141  -0.55
O        0.2308 0.7025 0.0653  -0.57
O        0.7433 0.3841 0.0234  -0.31
O        0.3198 0.3334 0.3576  +0.56
O        0.2242 0.1937 0.9999  +0.54
O        0.8966 0.4467 0.3697  -0.53
O        0.8930 0.4899 0.3164  -0.57
O        0.4646 0.5096 0.4418  +0.32
O        0.4153 0.3662 0.3120  +0.55
O        0.2295 0.2019 0.0647  +0.57

Our DFT code, HSE06+D4, polymorph S53: the lowest order once more, with slower mixing and whole bands filled, since none of the final hybrid runs ended in it. It is on the structure that r²SCAN+D4 relaxed, at 500 eV and on a 2×1×1 k-mesh
Crystal: 90 atoms, lattice volume = 1809.656 Å³
Magnetization: 0.0000 μB (348.0000 up, 348.0000 down)
Absolute magnetization: 16.7214 μB (∫|ρ↑−ρ↓|, with the PAW one-centre terms)
E sigma→0 (E₀):  -127884.029570 eV
gap on that mesh (eV): 1.673
element  moment in r²SCAN (μB)  in HSE06 (μB)
O        +0.30                  -0.32
O        -0.56                  -0.56
O        -0.57                  -0.57
O        -0.54                  -0.55
O        -0.57                  -0.58
O        -0.34                  +0.30
O        -0.36                  +0.31
O        -0.57                  -0.57
O        -0.57                  -0.56
O        -0.30                  -0.32
O        +0.56                  +0.56
O        +0.57                  +0.57
O        +0.54                  +0.55
O        +0.57                  +0.58
O        +0.34                  +0.32
O        +0.36                  +0.33
O        +0.57                  +0.57
O        +0.57                  +0.56
runs in which some moments turned over or changed size, to under a third, and which so ended in another state than they started in: this one

Starting structure, polymorph S66, from a relaxation in r²SCAN+rVV10 that didn't meet its tolerances
atoms  volume (Å³ an atom)
45     18.639

The state that goes on, after relaxation of the cell and atoms in r²SCAN+D4, polymorph S66
state    atoms  volume (Å³ an atom)  space group  E (eV)        gap (eV)  moments (μB)
start 1  45     19.294               P1           -64084.35093  0.343     O |m| 0.00 to 0.58

The primitive cell to which the supercells and wavevectors below refer, and its spins, polymorph S66
a =   5.7460  -0.0102  -0.0287  (Å; length 5.746)
b =  -0.2426   8.3329  -0.0911  (Å; length 8.337)
c =  -0.1449  -2.9521  18.1674  (Å; length 18.406)
element  fractional position   moment (μB)
O        0.1203 0.4025 0.6632  +0.55
O        0.6332 0.0249 0.6158  +0.50
O        0.1222 0.0764 0.5872  +0.41
O        0.5974 0.5644 0.7973  +0.57
O        0.2397 0.1375 0.0044  +0.31

